# Ordering by a cluster expansion and Monte Carlo: TaBi6SbF40

DFT here is VASP in r²SCAN+rVV10.

## The cells

The lattice of TaBi6SbF40 (F2), in its primitive cell (Å, degrees and fractional coordinates), with the shared sites' fillings Sb 0.125, Ta 0.125, Bi 0.75
C2; a 4.994, b 7.588, c 9.720, α 93.6, β 100.9, γ 70.8
Sb/Ta/Bi 0.742 0.689 0.254
Sb/Ta/Bi 0.370 0.260 0.500
F 0.081 0.301 0.614
F 0.445 0.897 0.120
F 0.618 0.301 0.386
F 0.017 0.687 0.140
F 0.234 0.094 0.371
F 0.672 0.094 0.629
F 0.283 0.881 0.629
F 0.634 0.502 0.136
F 0.837 0.881 0.371
F 0.459 0.487 0.617
F 0.461 0.693 0.367
F 0.054 0.487 0.383
F 0.810 0.082 0.113
Sb/Ta/Bi 0.569 0.689 0.746
Sb/Ta/Bi 0.438 0.124 0.000
F 0.229 0.291 0.128
F 0.296 0.687 0.860
F 0.480 0.291 0.872
F 0.846 0.693 0.633
F 0.108 0.082 0.887
F 0.658 0.897 0.880
F 0.864 0.502 0.864

The last line of VASP's OSZICAR on the fine mesh, in eV for the primitive cell
O1, 48 atoms: 1 F= -.64159660E+03 E0= -.64159660E+03  d E =-.374837-116
F2-1, 48 atoms: 1 F= -.64159444E+03 E0= -.64159444E+03  d E =-.246637-144
O3, 48 atoms: 1 F= -.64159444E+03 E0= -.64159444E+03  d E =-.154462-145
O4, 48 atoms: 1 F= -.64159175E+03 E0= -.64159175E+03  d E =-.125532-140
O5, 48 atoms: 1 F= -.64158661E+03 E0= -.64158661E+03  d E =-.787276-169
O6, 48 atoms: 1 F= -.64156273E+03 E0= -.64156273E+03  d E =-.400532-119
O7, 48 atoms: 1 F= -.64155968E+03 E0= -.64155968E+03  d E =-.558589E-59
O8, 48 atoms: 1 F= -.64155849E+03 E0= -.64155849E+03  d E =-.970365E-47
O9, 48 atoms: 1 F= -.64155665E+03 E0= -.64155665E+03  d E =-.166553E-76
F2-6, 48 atoms: 1 F= -.64155504E+03 E0= -.64155504E+03  d E =-.147243E-49
O11, 48 atoms: 1 F= -.64155457E+03 E0= -.64155457E+03  d E =-.321177E-72
O12, 48 atoms: 1 F= -.64154957E+03 E0= -.64154957E+03  d E =-.100412E-56
O13, 48 atoms: 1 F= -.64154245E+03 E0= -.64154245E+03  d E =-.372092E-65
O14, 48 atoms: 1 F= -.64154072E+03 E0= -.64154072E+03  d E =-.595146E-29
F2-8, 48 atoms: 1 F= -.64154001E+03 E0= -.64154001E+03  d E =-.419230-108
O16, 48 atoms: 1 F= -.64120028E+03 E0= -.64120028E+03  d E =-.732096E-47
F2-20, 48 atoms: 1 F= -.64116950E+03 E0= -.64116950E+03  d E =-.911505E-78

Orderings in DFT, in meV per atom from the lowest. Those without an earlier name are named O with their rank
| Ordering | Atoms | Space group | Volume (Å³/atom) | Gap in r²SCAN+rVV10 (eV) | DFT | Predicted with it left out |
| --- | --- | --- | --- | --- | --- | --- |
| O1 | 48 | P1 | 13.85 | 2.755 | 0.00 | 0.06 |
| F2-1 | 48 | P1 | 13.91 | 2.782 | 0.05 | 0.05 |
| O3 | 48 | P1 | 13.86 | 2.768 | 0.05 | −0.05 |
| O4 | 48 | P1 | 13.83 | 2.744 | 0.10 | 0.00 |
| O5 | 48 | P2 | 13.91 | 2.754 | 0.21 | 0.29 |
| O6 | 48 | P2 | 13.89 | 2.612 | 0.71 | 0.92 |
| O7 | 48 | P1 | 13.82 | 2.565 | 0.77 | 0.72 |
| O8 | 48 | P1 | 13.85 | 2.521 | 0.79 | 0.76 |
| O9 | 48 | P1 | 13.85 | 2.581 | 0.83 | 0.85 |
| F2-6 | 48 | P1 | 13.88 | 2.755 | 0.87 | 0.90 |
| O11 | 48 | P1 | 13.90 | 2.678 | 0.88 | 0.80 |
| O12 | 48 | P1 | 13.81 | 2.589 | 0.98 | 0.98 |
| O13 | 48 | P1 | 13.82 | 2.567 | 1.13 | 0.90 |
| O14 | 48 | P1 | 13.83 | 2.561 | 1.16 | 1.29 |
| F2-8 | 48 | P1 | 13.85 | 2.538 | 1.18 | 1.52 |
| O16 | 48 | P1 | 13.84 | 2.443 | 8.26 | 7.98 |
| F2-20 | 48 | P1 | 13.83 | 2.430 | 8.90 | 9.08 |

## The lowest new orderings as DFT relaxed them

O1: a 7.582, b 9.789, c 10.029, α 70.7, β 83.9, γ 71.2
Bi 0.311 0.086 0.255
Bi 0.753 0.563 0.499
F 0.714 0.371 0.619
F 0.096 0.103 0.122
F 0.712 0.775 0.379
F 0.306 0.793 0.132
F 0.918 0.474 0.365
F 0.920 0.569 0.632
F 0.114 0.767 0.626
F 0.500 0.996 0.134
F 0.116 0.173 0.376
F 0.520 0.664 0.616
F 0.311 0.881 0.376
F 0.520 0.579 0.381
F 0.909 0.889 0.111
Bi 0.310 0.757 0.746
Sb 0.877 0.781 0.999
F 0.710 0.698 0.122
F 0.305 0.554 0.868
F 0.697 0.462 0.867
F 0.303 0.965 0.629
F 0.909 0.155 0.879
F 0.089 0.844 0.882
F 0.493 0.755 0.871
Bi 0.310 0.587 0.253
Ta 0.742 0.064 0.501
F 0.694 0.884 0.613
F 0.092 0.611 0.114
F 0.696 0.266 0.389
F 0.304 0.292 0.131
F 0.906 0.981 0.381
F 0.906 0.063 0.623
F 0.117 0.271 0.624
F 0.496 0.499 0.128
F 0.113 0.673 0.374
F 0.523 0.160 0.619
F 0.309 0.382 0.371
F 0.521 0.078 0.385
F 0.906 0.392 0.121
Bi 0.313 0.258 0.746
Bi 0.866 0.283 1.000
F 0.697 0.189 0.133
F 0.307 0.056 0.869
F 0.710 0.947 0.876
F 0.318 0.462 0.625
F 0.908 0.656 0.887
F 0.099 0.347 0.881
F 0.503 0.251 0.869
Energy 0.00 meV per atom.

O3: a 7.587, b 9.594, c 9.791, α 80.5, β 71.2, γ 87.0
Bi 0.313 0.746 0.716
Bi 0.751 0.502 0.312
F 0.713 0.380 0.181
F 0.092 0.882 0.670
F 0.711 0.622 0.464
F 0.302 0.867 0.358
F 0.917 0.635 0.156
F 0.918 0.369 0.385
F 0.113 0.373 0.581
F 0.498 0.870 0.564
F 0.116 0.626 0.862
F 0.518 0.385 0.472
F 0.309 0.628 0.570
F 0.518 0.617 0.270
F 0.906 0.879 0.452
Bi 0.310 0.254 0.630
Bi 0.865 0.002 0.283
F 0.694 0.870 0.256
F 0.306 0.131 0.489
F 0.696 0.134 0.397
F 0.303 0.372 0.779
F 0.907 0.123 0.094
F 0.091 0.116 0.786
F 0.494 0.129 0.691
Bi 0.309 0.746 0.212
Ta 0.743 0.498 0.814
F 0.694 0.389 0.690
F 0.096 0.881 0.163
F 0.697 0.611 0.961
F 0.308 0.869 0.859
F 0.908 0.620 0.672
F 0.907 0.377 0.875
F 0.117 0.377 0.082
F 0.497 0.870 0.062
F 0.114 0.624 0.359
F 0.523 0.382 0.968
F 0.311 0.626 0.066
F 0.524 0.618 0.770
F 0.910 0.887 0.946
Bi 0.312 0.254 0.131
Sb 0.879 0.999 0.780
F 0.713 0.875 0.759
F 0.306 0.133 0.989
F 0.712 0.122 0.884
F 0.317 0.374 0.275
F 0.910 0.110 0.600
F 0.099 0.120 0.287
F 0.502 0.131 0.185
Energy 0.05 meV per atom.

## Every temperature

Canonical Monte Carlo (mchammer), cooling 16 boxes of 12×6×6 cells with 1728 shared sites, for about 94 kept sweeps at each temperature. Energies are from the lowest ordering in DFT, and ± is the standard error over the boxes. Vibrations are left out. The random limit has 5.02 meV per atom (its height over that ordering's fitted energy varies by ± 0.65 over refits), and an entropy of 0.1226 k per atom, from which the rest is integrated. Its error grows on cooling, and can take it below zero
| T (K) | Energy (meV/atom) | Heat capacity (k per shared site) | Entropy (k/atom) | Free energy (meV/atom) |
| --- | --- | --- | --- | --- |
| 40000 | 4.75 ± 0.01 | 0.000 ± 0.000 | 0.1226 | −417.72 |
| 16000 | 4.44 ± 0.01 | 0.002 ± 0.000 | 0.1224 | −164.33 |
| 9000 | 4.06 ± 0.01 | 0.007 ± 0.000 | 0.1220 | −90.58 |
| 6000 | 3.63 ± 0.01 | 0.013 ± 0.000 | 0.1213 | −59.10 |
| 4000 | 3.08 ± 0.01 | 0.029 ± 0.002 | 0.1200 | −38.28 |
| 3000 | 2.60 ± 0.01 | 0.039 ± 0.002 | 0.1184 | −28.00 |
| 2400 | 2.20 ± 0.01 | 0.051 ± 0.002 | 0.1166 | −21.92 |
| 2000 | 1.87 ± 0.01 | 0.061 ± 0.003 | 0.1149 | −17.93 |
| 1700 | 1.60 ± 0.01 | 0.065 ± 0.002 | 0.1132 | −14.98 |
| 1450 | 1.36 ± 0.00 | 0.065 ± 0.003 | 0.1114 | −12.56 |
| 1200 | 1.13 ± 0.00 | 0.062 ± 0.002 | 0.1094 | −10.18 |
| 1050 | 1.01 ± 0.00 | 0.052 ± 0.002 | 0.1081 | −8.77 |
| 900 | 0.90 ± 0.00 | 0.043 ± 0.002 | 0.1068 | −7.38 |
| 780 | 0.83 ± 0.00 | 0.037 ± 0.001 | 0.1059 | −6.28 |
| 680 | 0.78 ± 0.00 | 0.032 ± 0.002 | 0.1051 | −5.37 |
| 600 | 0.75 ± 0.00 | 0.033 ± 0.002 | 0.1044 | −4.65 |
| 520 | 0.71 ± 0.00 | 0.034 ± 0.001 | 0.1036 | −3.93 |
| 450 | 0.67 ± 0.00 | 0.044 ± 0.002 | 0.1026 | −3.31 |
| 390 | 0.62 ± 0.00 | 0.050 ± 0.002 | 0.1014 | −2.79 |
| 340 | 0.58 ± 0.00 | 0.064 ± 0.002 | 0.1000 | −2.35 |
| 300 | 0.54 ± 0.00 | 0.076 ± 0.004 | 0.0985 | −2.01 |
| 260 | 0.49 ± 0.00 | 0.098 ± 0.003 | 0.0964 | −1.67 |
| 225 | 0.43 ± 0.00 | 0.114 ± 0.004 | 0.0939 | −1.39 |
| 195 | 0.38 ± 0.00 | 0.131 ± 0.004 | 0.0909 | −1.15 |
| 170 | 0.33 ± 0.00 | 0.142 ± 0.004 | 0.0879 | −0.95 |
| 161 | 0.31 ± 0.00 | 0.146 ± 0.003 | 0.0865 | −0.89 |
| 154 | 0.30 ± 0.00 | 0.147 ± 0.003 | 0.0854 | −0.83 |
| 148 | 0.29 ± 0.00 | 0.152 ± 0.002 | 0.0844 | −0.79 |
| 145 | 0.28 ± 0.00 | 0.151 ± 0.003 | 0.0839 | −0.77 |
| 141 | 0.27 ± 0.00 | 0.148 ± 0.002 | 0.0832 | −0.74 |
| 135 | 0.26 ± 0.00 | 0.151 ± 0.002 | 0.0820 | −0.70 |
| 129 | 0.24 ± 0.00 | 0.152 ± 0.002 | 0.0809 | −0.65 |
| 125 | 0.24 ± 0.00 | 0.151 ± 0.003 | 0.0801 | −0.63 |
| 122 | 0.23 ± 0.00 | 0.149 ± 0.003 | 0.0794 | −0.61 |
| 116 | 0.22 ± 0.00 | 0.148 ± 0.003 | 0.0782 | −0.57 |
| 109 | 0.20 ± 0.00 | 0.150 ± 0.002 | 0.0767 | −0.52 |
| 105 | 0.19 ± 0.00 | 0.140 ± 0.004 | 0.0757 | −0.49 |
| 90 | 0.16 ± 0.00 | 0.130 ± 0.003 | 0.0721 | −0.40 |
| 75 | 0.14 ± 0.00 | 0.110 ± 0.006 | 0.0683 | −0.31 |
| 62 | 0.12 ± 0.00 | 0.091 ± 0.004 | 0.0650 | −0.23 |
| 50 | 0.10 ± 0.00 | 0.076 ± 0.004 | 0.0617 | −0.17 |
| 40 | 0.09 ± 0.00 | 0.069 ± 0.003 | 0.0587 | −0.11 |

Order of Sb/Ta/Bi in those boxes. α is the Warren–Cowley parameter of a shell, with its number of neighbours: negative where unlike neighbours are commoner than by chance. The strongest wave's share of the occupations' variance, and the correlation beyond a quarter of the box along each axis (a root mean square), are near 0 without long-range order. Both leave out the order that comes from each element's preference for kinds of site, which the next table has, so they are also 0 in a crystal that is fully ordered in that way
| T (K) | α at 3.95 Å (1) | α at 4.19 Å (1) | α at 4.82 Å (1.5) | α at 4.99 Å (3.5) | α at 5.14 Å (1) | Strongest wave | Far along a | Far along b | Far along c |
| --- | --- | --- | --- | --- | --- | --- | --- | --- | --- |
| 40000 | 0.001 | −0.002 | 0.006 | −0.002 | 0.001 | 0.011 | 0.02 | 0.02 | 0.02 |
| 16000 | −0.001 | −0.004 | 0.012 | −0.006 | −0.005 | 0.011 | 0.02 | 0.02 | 0.02 |
| 9000 | −0.007 | −0.004 | 0.023 | −0.009 | −0.002 | 0.011 | 0.02 | 0.02 | 0.02 |
| 6000 | −0.013 | −0.011 | 0.029 | −0.010 | −0.006 | 0.011 | 0.02 | 0.02 | 0.02 |
| 4000 | −0.017 | −0.023 | 0.042 | −0.010 | −0.015 | 0.011 | 0.02 | 0.02 | 0.02 |
| 3000 | −0.024 | −0.035 | 0.048 | −0.007 | −0.023 | 0.011 | 0.02 | 0.02 | 0.02 |
| 2400 | −0.037 | −0.043 | 0.059 | −0.001 | −0.029 | 0.012 | 0.02 | 0.02 | 0.02 |
| 2000 | −0.046 | −0.052 | 0.063 | 0.002 | −0.040 | 0.011 | 0.02 | 0.02 | 0.02 |
| 1700 | −0.055 | −0.067 | 0.068 | 0.004 | −0.055 | 0.011 | 0.02 | 0.02 | 0.02 |
| 1450 | −0.060 | −0.078 | 0.067 | 0.009 | −0.062 | 0.012 | 0.02 | 0.02 | 0.02 |
| 1200 | −0.071 | −0.089 | 0.070 | 0.015 | −0.071 | 0.012 | 0.02 | 0.02 | 0.02 |
| 1050 | −0.074 | −0.103 | 0.068 | 0.017 | −0.084 | 0.012 | 0.02 | 0.02 | 0.02 |
| 900 | −0.075 | −0.118 | 0.067 | 0.018 | −0.096 | 0.012 | 0.02 | 0.02 | 0.02 |
| 780 | −0.083 | −0.123 | 0.069 | 0.021 | −0.099 | 0.012 | 0.02 | 0.02 | 0.02 |
| 680 | −0.090 | −0.125 | 0.071 | 0.021 | −0.102 | 0.012 | 0.02 | 0.02 | 0.02 |
| 600 | −0.090 | −0.133 | 0.068 | 0.021 | −0.110 | 0.012 | 0.02 | 0.02 | 0.02 |
| 520 | −0.103 | −0.133 | 0.072 | 0.022 | −0.108 | 0.012 | 0.02 | 0.02 | 0.02 |
| 450 | −0.114 | −0.135 | 0.077 | 0.026 | −0.111 | 0.012 | 0.02 | 0.02 | 0.02 |
| 390 | −0.115 | −0.143 | 0.074 | 0.026 | −0.120 | 0.012 | 0.02 | 0.02 | 0.02 |
| 340 | −0.130 | −0.142 | 0.082 | 0.026 | −0.122 | 0.012 | 0.02 | 0.02 | 0.02 |
| 300 | −0.137 | −0.146 | 0.084 | 0.028 | −0.129 | 0.012 | 0.02 | 0.02 | 0.02 |
| 260 | −0.161 | −0.140 | 0.097 | 0.031 | −0.127 | 0.012 | 0.02 | 0.02 | 0.02 |
| 225 | −0.173 | −0.142 | 0.104 | 0.033 | −0.134 | 0.012 | 0.02 | 0.02 | 0.02 |
| 195 | −0.195 | −0.136 | 0.117 | 0.038 | −0.132 | 0.012 | 0.02 | 0.02 | 0.02 |
| 170 | −0.209 | −0.135 | 0.127 | 0.041 | −0.135 | 0.012 | 0.02 | 0.02 | 0.02 |
| 161 | −0.215 | −0.134 | 0.132 | 0.042 | −0.136 | 0.013 | 0.02 | 0.02 | 0.02 |
| 154 | −0.221 | −0.132 | 0.137 | 0.043 | −0.135 | 0.013 | 0.02 | 0.02 | 0.02 |
| 148 | −0.226 | −0.131 | 0.140 | 0.044 | −0.136 | 0.013 | 0.02 | 0.02 | 0.02 |
| 145 | −0.227 | −0.132 | 0.141 | 0.044 | −0.136 | 0.013 | 0.02 | 0.02 | 0.02 |
| 141 | −0.230 | −0.131 | 0.143 | 0.045 | −0.137 | 0.013 | 0.02 | 0.02 | 0.02 |
| 135 | −0.236 | −0.131 | 0.148 | 0.047 | −0.137 | 0.013 | 0.02 | 0.02 | 0.02 |
| 129 | −0.240 | −0.129 | 0.151 | 0.048 | −0.137 | 0.013 | 0.02 | 0.02 | 0.02 |
| 125 | −0.243 | −0.129 | 0.154 | 0.049 | −0.137 | 0.013 | 0.02 | 0.02 | 0.02 |
| 122 | −0.246 | −0.129 | 0.156 | 0.049 | −0.137 | 0.013 | 0.02 | 0.02 | 0.02 |
| 116 | −0.249 | −0.128 | 0.160 | 0.051 | −0.137 | 0.013 | 0.02 | 0.02 | 0.02 |
| 109 | −0.255 | −0.128 | 0.165 | 0.052 | −0.137 | 0.013 | 0.02 | 0.02 | 0.02 |
| 105 | −0.257 | −0.129 | 0.167 | 0.053 | −0.138 | 0.013 | 0.02 | 0.02 | 0.02 |
| 90 | −0.264 | −0.130 | 0.176 | 0.056 | −0.141 | 0.014 | 0.02 | 0.02 | 0.02 |
| 75 | −0.270 | −0.133 | 0.184 | 0.058 | −0.143 | 0.014 | 0.02 | 0.02 | 0.02 |
| 62 | −0.271 | −0.139 | 0.188 | 0.056 | −0.147 | 0.015 | 0.03 | 0.02 | 0.02 |
| 50 | −0.267 | −0.145 | 0.191 | 0.053 | −0.151 | 0.016 | 0.03 | 0.02 | 0.03 |
| 40 | −0.270 | −0.148 | 0.195 | 0.046 | −0.151 | 0.018 | 0.03 | 0.03 | 0.03 |

The three sizes side by side, as 4×4×4 / 6×6×4 / 12×6×6 cells, with about 2044 / 641 / 94 kept sweeps at each temperature. A larger box whose energy stays above a smaller one's may have fallen out of equilibrium, and its entropy is then too high
| T (K) | Energy (meV/atom) | Heat capacity (k per shared site) | Strongest wave of Sb/Ta/Bi |
| --- | --- | --- | --- |
| 40000 | 4.74 / 4.75 / 4.75 | 0.00 / 0.00 / 0.00 | 0.06 / 0.03 / 0.01 |
| 16000 | 4.44 / 4.45 / 4.44 | 0.00 / 0.00 / 0.00 | 0.06 / 0.03 / 0.01 |
| 9000 | 4.03 / 4.05 / 4.06 | 0.01 / 0.01 / 0.01 | 0.06 / 0.03 / 0.01 |
| 6000 | 3.63 / 3.65 / 3.63 | 0.01 / 0.01 / 0.01 | 0.06 / 0.03 / 0.01 |
| 4000 | 3.07 / 3.08 / 3.08 | 0.03 / 0.03 / 0.03 | 0.06 / 0.03 / 0.01 |
| 3000 | 2.60 / 2.60 / 2.60 | 0.04 / 0.04 / 0.04 | 0.06 / 0.03 / 0.01 |
| 2400 | 2.19 / 2.19 / 2.20 | 0.05 / 0.05 / 0.05 | 0.06 / 0.03 / 0.01 |
| 2000 | 1.86 / 1.86 / 1.87 | 0.06 / 0.06 / 0.06 | 0.06 / 0.03 / 0.01 |
| 1700 | 1.58 / 1.59 / 1.60 | 0.06 / 0.07 / 0.07 | 0.06 / 0.03 / 0.01 |
| 1450 | 1.35 / 1.36 / 1.36 | 0.06 / 0.07 / 0.07 | 0.06 / 0.03 / 0.01 |
| 1200 | 1.13 / 1.13 / 1.13 | 0.06 / 0.06 / 0.06 | 0.06 / 0.03 / 0.01 |
| 1050 | 1.01 / 1.01 / 1.01 | 0.05 / 0.05 / 0.05 | 0.06 / 0.03 / 0.01 |
| 900 | 0.90 / 0.90 / 0.90 | 0.04 / 0.04 / 0.04 | 0.06 / 0.03 / 0.01 |
| 780 | 0.83 / 0.83 / 0.83 | 0.04 / 0.04 / 0.04 | 0.06 / 0.03 / 0.01 |
| 680 | 0.78 / 0.78 / 0.78 | 0.03 / 0.03 / 0.03 | 0.06 / 0.03 / 0.01 |
| 600 | 0.74 / 0.74 / 0.75 | 0.03 / 0.03 / 0.03 | 0.06 / 0.03 / 0.01 |
| 520 | 0.70 / 0.70 / 0.71 | 0.04 / 0.04 / 0.03 | 0.06 / 0.03 / 0.01 |
| 450 | 0.66 / 0.67 / 0.67 | 0.04 / 0.04 / 0.04 | 0.06 / 0.03 / 0.01 |
| 390 | 0.62 / 0.62 / 0.62 | 0.06 / 0.05 / 0.05 | 0.06 / 0.03 / 0.01 |
| 340 | 0.58 / 0.58 / 0.58 | 0.07 / 0.07 / 0.06 | 0.06 / 0.03 / 0.01 |
| 300 | 0.54 / 0.54 / 0.54 | 0.08 / 0.08 / 0.08 | 0.06 / 0.03 / 0.01 |
| 260 | 0.49 / 0.49 / 0.49 | 0.10 / 0.10 / 0.10 | 0.06 / 0.03 / 0.01 |
| 225 | 0.43 / 0.43 / 0.43 | 0.11 / 0.11 / 0.11 | 0.06 / 0.03 / 0.01 |
| 195 | 0.38 / 0.38 / 0.38 | 0.13 / 0.13 / 0.13 | 0.06 / 0.03 / 0.01 |
| 170 | 0.33 / 0.33 / 0.33 | 0.14 / 0.14 / 0.14 | 0.06 / 0.03 / 0.01 |
| 161 | 0.31 / 0.31 / 0.31 | 0.14 / 0.15 / 0.15 | 0.06 / 0.03 / 0.01 |
| 154 | 0.30 / 0.30 / 0.30 | 0.15 / 0.15 / 0.15 | 0.06 / 0.03 / 0.01 |
| 148 | 0.28 / 0.29 / 0.29 | 0.15 / 0.15 / 0.15 | 0.06 / 0.03 / 0.01 |
| 145 | 0.28 / 0.28 / 0.28 | 0.15 / 0.15 / 0.15 | 0.06 / 0.03 / 0.01 |
| 141 | 0.27 / 0.27 / 0.27 | 0.15 / 0.15 / 0.15 | 0.06 / 0.03 / 0.01 |
| 135 | 0.26 / 0.26 / 0.26 | 0.15 / 0.15 / 0.15 | 0.06 / 0.03 / 0.01 |
| 129 | 0.24 / 0.24 / 0.24 | 0.15 / 0.16 / 0.15 | 0.06 / 0.03 / 0.01 |
| 125 | 0.23 / 0.24 / 0.24 | 0.16 / 0.15 / 0.15 | 0.06 / 0.03 / 0.01 |
| 122 | 0.23 / 0.23 / 0.23 | 0.15 / 0.15 / 0.15 | 0.06 / 0.03 / 0.01 |
| 116 | 0.21 / 0.22 / 0.22 | 0.15 / 0.15 / 0.15 | 0.06 / 0.03 / 0.01 |
| 109 | 0.20 / 0.20 / 0.20 | 0.15 / 0.15 / 0.15 | 0.06 / 0.03 / 0.01 |
| 105 | 0.19 / 0.19 / 0.19 | 0.15 / 0.14 / 0.14 | 0.06 / 0.03 / 0.01 |
| 90 | 0.16 / 0.16 / 0.16 | 0.13 / 0.13 / 0.13 | 0.07 / 0.03 / 0.01 |
| 75 | 0.13 / 0.14 / 0.14 | 0.12 / 0.12 / 0.11 | 0.07 / 0.04 / 0.01 |
| 62 | 0.11 / 0.12 / 0.12 | 0.10 / 0.10 / 0.09 | 0.07 / 0.04 / 0.02 |
| 50 | 0.10 / 0.10 / 0.10 | 0.09 / 0.09 / 0.08 | 0.07 / 0.04 / 0.02 |
| 40 | 0.09 / 0.09 / 0.09 | 0.09 / 0.08 / 0.07 | 0.08 / 0.04 / 0.02 |
